# Excerpts of the DFT runs: Cs3MgZnNiF9

Calculated with VASP (r²SCAN+rVV10).

The nominal charges in Cs3MgZnNiF9 are Cs +1, Mg +2, Zn +2, Ni +2 and F -1.

VASP, the last line of OSZICAR for every state that had DFT:
polymorph F1, state F1-8, 30 atoms: 1 F= -.34840860E+03 E0= -.34840860E+03  d E =-.261086E-76  mag=     4.0002
    E0 / atoms = -348.40860 / 30 = -11.61362 eV
polymorph F1, state S5, 30 atoms: 1 F= -.34840625E+03 E0= -.34840625E+03  d E =-.512618E-41  mag=     4.0001
    E0 / atoms = -348.40625 / 30 = -11.61354 eV
polymorph F1, state F1-200, 60 atoms: 1 F= -.69669045E+03 E0= -.69669045E+03  d E =-.132536E-56  mag=     8.0001
    E0 / atoms = -696.69045 / 60 = -11.61151 eV
polymorph F1, state F1-66, 60 atoms: 1 F= -.69666725E+03 E0= -.69666725E+03  d E =-.267007E-60  mag=     8.0001
    E0 / atoms = -696.66725 / 60 = -11.61112 eV
polymorph F2, state F2-1, 60 atoms: 1 F= -.69656396E+03 E0= -.69656396E+03  d E =-.269432E-17  mag=     8.0003
    E0 / atoms = -696.56396 / 60 = -11.60940 eV
polymorph F2, state F2-55, 60 atoms: 1 F= -.69641513E+03 E0= -.69641513E+03  d E =-.336206E-29  mag=     8.0000
    E0 / atoms = -696.41513 / 60 = -11.60692 eV
polymorph F1, state F1-SQS, 60 atoms: 1 F= -.69632962E+03 E0= -.69632962E+03  d E =-.194647E-18  mag=     7.9989
    E0 / atoms = -696.32962 / 60 = -11.60549 eV
polymorph F2, state F2-351, 60 atoms: 1 F= -.69630628E+03 E0= -.69630628E+03  d E =-.114349E-44  mag=     8.0002
    E0 / atoms = -696.30628 / 60 = -11.60510 eV
polymorph F3, state F3-1, 60 atoms: 1 F= -.69611247E+03 E0= -.69611247E+03  d E =-.219391E-30  mag=     7.9994
    E0 / atoms = -696.11247 / 60 = -11.60187 eV
polymorph F2, state F2-665, 60 atoms: 1 F= -.69609656E+03 E0= -.69609656E+03  d E =-.201638E-37  mag=     7.9999
    E0 / atoms = -696.09656 / 60 = -11.60161 eV
polymorph F3, state F3-210, 60 atoms: 1 F= -.69609260E+03 E0= -.69609260E+03  d E =-.202405E-13  mag=     7.9991
    E0 / atoms = -696.09260 / 60 = -11.60154 eV
polymorph F3, state F3-750, 60 atoms: 1 F= -.69599701E+03 E0= -.69599701E+03  d E =-.171889E-91  mag=     7.9996
    E0 / atoms = -695.99701 / 60 = -11.59995 eV
polymorph F3, state F3-1210, 60 atoms: 1 F= -.69588738E+03 E0= -.69588738E+03  d E =-.394192E-64  mag=     8.0001
    E0 / atoms = -695.88738 / 60 = -11.59812 eV
polymorph F4, state F4-1, 30 atoms: 1 F= -.34697144E+03 E0= -.34697144E+03  d E =-.983979E-11  mag=     3.9998
    E0 / atoms = -346.97144 / 30 = -11.56571 eV
polymorph S1489, state S1489, 30 atoms: 1 F= -.34665252E+03 E0= -.34665252E+03  d E =-.100592E-27  mag=     4.0003
    E0 / atoms = -346.65252 / 30 = -11.55508 eV
The same for the competing phases that are in no reaction up to 1200 K:
F2Ni (a lone molecule), 3 atoms: 1 F= -.21268024E+02 E0= -.21268024E+02  d E =-.442029E-44  mag=     2.0000
    E0 / atoms = -21.26802 / 3 = -7.08934 eV
CsF (a lone molecule), 2 atoms: 1 F= -.32846981E+02 E0= -.32846981E+02  d E =-.872100E-16
    E0 / atoms = -32.84698 / 2 = -16.42349 eV
F2Zn (a lone molecule), 3 atoms: 1 F= -.19083836E+02 E0= -.19083836E+02  d E =-.487172E-26
    E0 / atoms = -19.08384 / 3 = -6.36128 eV

VASP's OSZICAR for state F1-8:
       N       E                     dE             d eps       ncg     rms          rms(c)
DAV:   1     0.435736002311E+04    0.43574E+04   -0.11533E+05 23250   0.237E+03
DAV:   2     0.702116728934E+03   -0.36552E+04   -0.32574E+04 23010   0.886E+02
DAV:   3    -0.326408651721E+03   -0.10285E+04   -0.97915E+03 28380   0.414E+02
DAV:   4    -0.441452271093E+03   -0.11504E+03   -0.11146E+03 28920   0.173E+02
DAV:   5    -0.448290461051E+03   -0.68382E+01   -0.66942E+01 27600   0.390E+01
DAV:   6    -0.449164279048E+03   -0.87382E+00   -0.86826E+00 25095   0.119E+01    0.552E+01
DAV:   7    -0.353355347521E+03    0.95809E+02   -0.25626E+02 27240   0.147E+02    0.265E+01
DAV:   8    -0.350312407107E+03    0.30429E+01   -0.16667E+01 27675   0.978E+01    0.155E+01
DAV:   9    -0.348002597922E+03    0.23098E+01   -0.12301E+01 27165   0.101E+02    0.692E+00
DAV:  10    -0.348329994151E+03   -0.32740E+00   -0.42513E+00 29640   0.150E+01    0.522E+00
DAV:  11    -0.348379910110E+03   -0.49916E-01   -0.91658E-01 27465   0.168E+01    0.291E+00
DAV:  12    -0.348398943504E+03   -0.19033E-01   -0.25383E-01 27090   0.140E+01    0.716E-01
DAV:  13    -0.348407551326E+03   -0.86078E-02   -0.10486E-01 29070   0.533E+00    0.642E-01
DAV:  14    -0.348409336324E+03   -0.17850E-02   -0.82022E-03 29085   0.836E-01    0.518E-01
DAV:  15    -0.348408815869E+03    0.52045E-03   -0.41865E-03 25110   0.174E+00    0.306E-01
DAV:  16    -0.348408821172E+03   -0.53025E-05   -0.51575E-03 27450   0.129E+00    0.148E-01
DAV:  17    -0.348408654677E+03    0.16650E-03   -0.20644E-03 27090   0.102E+00    0.617E-02
DAV:  18    -0.348408648954E+03    0.57224E-05   -0.24805E-04 28230   0.977E-02    0.440E-02
DAV:  19    -0.348408632241E+03    0.16713E-04   -0.44499E-05 15465   0.212E-01    0.286E-02
DAV:  20    -0.348408608332E+03    0.23910E-04   -0.48467E-05 22800   0.775E-02    0.141E-02
DAV:  21    -0.348408604735E+03    0.35967E-05   -0.61826E-06 11790   0.423E-02
   1 F= -.34840860E+03 E0= -.34840860E+03  d E =-.961749E-19  mag=     4.0001

VASP's OUTCAR for state F1-8, positions and forces, with the atoms in the order F F F F F F F F F F F F F F F F F F Mg Mg Ni Ni Zn Zn Cs Cs Cs Cs Cs Cs:
 POSITION                                       TOTAL-FORCE (eV/Angst)
 -----------------------------------------------------------------------------------
     -6.96090     -1.55428     -2.59923         0.002976     -0.002290     -0.003652
      0.00000     -3.05228      0.00000         0.000000     -0.000000      0.000000
     -6.96090      1.55428     -2.59923         0.002976      0.002290     -0.003652
     -4.30086      1.75382     -3.61755         0.001854      0.001189     -0.000346
     -3.56757      0.00000     -6.52521         0.002203     -0.000000      0.004991
     -4.30086     -1.75382     -3.61755         0.001854     -0.001189     -0.000346
     -2.08412     -1.73646     -1.53469        -0.005773      0.002856     -0.001435
     -1.55804     -3.05228     -3.75658        -0.002203      0.000000     -0.004991
     -0.82475     -1.29847     -6.66425        -0.001854      0.001189      0.000346
      1.83529     -1.49801     -7.68256        -0.002976      0.002290      0.003652
      1.22930      0.00000     -5.14090         0.000000     -0.000000      0.000000
      1.83529     -4.60656     -7.68256        -0.002976     -0.002290      0.003652
     -3.04148     -1.31582     -8.74710         0.005773     -0.002856      0.001435
     -0.82475     -4.80610     -6.66425        -0.001854     -0.001189      0.000346
     -4.82851     -3.05228     -1.43415         0.004211      0.000000     -0.002435
     -3.04148      1.31582     -8.74710         0.005773      0.002856      0.001435
     -0.29709      0.00000     -8.84765        -0.004211     -0.000000      0.002435
     -2.08412     -4.36811     -1.53469        -0.005773     -0.002856     -0.001435
     -5.79300     -3.05228     -3.22078        -0.003198     -0.000000      0.000011
      0.66739     -0.00000     -7.06101         0.003198     -0.000000     -0.000011
     -1.94448      0.00000     -7.70692         0.002712     -0.000000      0.005464
     -3.18113     -3.05228     -2.57487        -0.002712      0.000000     -0.005464
     -0.52629     -3.05228     -1.96541         0.005060     -0.000000      0.005115
     -4.59932      0.00000     -8.31639        -0.005060      0.000000     -0.005115
      1.22930     -3.05228     -5.14090         0.000000     -0.000000      0.000000
     -0.55099     -3.05228     -9.19728        -0.001573     -0.000000      0.000214
     -4.57462      0.00000     -1.08451         0.001573     -0.000000     -0.000214
     -1.80594      0.00000     -4.04533         0.000009      0.000000     -0.000237
     -3.31967     -3.05228     -6.23646        -0.000009     -0.000000      0.000237
      0.00000      0.00000      0.00000         0.000000     -0.000000      0.000000
 -----------------------------------------------------------------------------------
    total drift:                                0.000000      0.000000      0.000000
